# The study of a defect for F1-1: Cs3K4Hg9Au2Cl27

Its self-consistent runs, the preliminary ones and those for corrections included. Energies and band edges depend on the cutoff and k-points, and different programs and functionals share no zero. A gap that is reported also takes in k-points off these meshes
| Program | Functional | Cutoff (eV) | Cell | Å³/atom | k-points | Energy (eV) | Band edges on its mesh (eV) | Pressure (GPa) | Largest force (eV/Å) |
| --- | --- | --- | --- | --- | --- | --- | --- | --- | --- |
| Our DFT code | r2scan+rvv10 | 500 | Cs3K4Hg9Au2Cl27 | 28.818 | 7 | −203253.09066 | 3.2846 5.9945 | −0.002 | 0.0443 |
| Our DFT code | r2scan+rvv10 | 500 | Cs3K4Hg9Au2Cl27 | 28.771 | 7 | −203253.09477 | 3.3095 6.0015 | 0.000 | 0.0047 |
| Our DFT code | r2scan+rvv10 | 500 | Cs3K4Hg9Au2Cl27 | 28.771 | 19 | −203253.09491 | 3.3103 6.0015 | 0.000 | 0.0048 |
| Our DFT code | r2scan (the frozen core as stored) | 500 | Cs3K4Hg9Au2Cl27 | 28.771 | 7 | −203315.19051 | 3.3195 6.0367 | 0.809 | 0.0196 |
| Our DFT code | r2scan (the frozen core as stored) | 500 | Cs3K4Hg9Au2Cl27 | 28.771 | 19 | −203315.19065 | 3.3196 6.0367 | 0.809 | 0.0196 |
| Our DFT code | r2scan (the frozen core as stored) | 500 | Cs3K4Hg9Au2Cl27 | 28.771 | 19 | −203315.19065 | 3.3196 6.0367 |  |  |
| Our DFT code | hse06 (the frozen core as stored) | 500 | Cs3K4Hg9Au2Cl27 | 28.771 | 3 | −203048.66745 | 2.8073 6.3738 |  |  |
| Our DFT code | r2scan (the frozen core as stored) | 500 | Cs3K4Hg9Au2Cl27 | 28.771 | 10 | −203315.19061 | 3.3296 6.0367 | 0.809 | 0.0196 |
| VASP | r2scan | 330 | Cs3K4Hg9Au2Cl27 | 28.771 | 10 | −861.28626 |  | 0.880 | 0.0926 |
| VASP | r2scan+rvv10 | 330 | Cs3K4Hg9Au2Cl27 | 28.771 | 10 | −850.09129 |  | 0.146 | 0.1177 |
| Our DFT code | r2scan | 500 | Cs3K4Hg9Au2Cl27 | 28.771 | 7 | −203315.23858 | 3.3233 6.0427 | 0.827 | 0.0149 |
| Our DFT code | r2scan | 500 | Cs3K4Hg9Au2Cl27 | 28.771 | 19 | −203315.23871 | 3.3236 6.0427 | 0.826 | 0.0148 |
| Our DFT code | r2scan | 500 | Cs3K4Hg9Au2Cl27 | 28.771 | 7 | −203315.23858 | 3.3233 6.0427 |  |  |
| Our DFT code | r2scan | 500 | Cs3K4Hg9Au2Cl27 | 28.771 | 10 | −203315.23868 | 3.3136 6.0427 |  |  |
| VASP | r2scan+rvv10 | 330 | Au1 | 17.537 | 104 | −50.38524 |  | −2.522 | 0.0000 |
| VASP | r2scan+rvv10 | 330 | Cs1 | 123.293 | 29 | −24.55962 |  | −0.113 | 0.0000 |
| VASP | r2scan+rvv10 | 330 | Hg1 | 26.759 | 231 | −49.05033 |  | −1.577 | 0.0000 |
| VASP | r2scan+rvv10 | 330 | K1 | 76.265 | 35 | −5.71402 |  | −0.085 | 0.0000 |
| Our DFT code | r2scan+rvv10 (spin) | 500 | Cs2Au2Cl6 | 30.196 | 6 | −44198.14305 | 4.0003 5.0226 | −0.928 | 0.1493 |
| Our DFT code | r2scan+rvv10 | 500 | Cs2Au2Cl6 | 29.134 | 6 | −44198.17166 | 4.4675 5.4737 | −0.017 | 0.0031 |
| Our DFT code | r2scan+rvv10 | 500 | Cs2Au2Cl6 | 29.134 | 18 | −44198.18098 | 4.6452 5.3117 | −0.017 | 0.0258 |
| Our DFT code | r2scan+rvv10 (spin) | 500 | Cs9Hg9Cl27 | 33.381 | 3 | −204876.98445 | 2.5316 4.7927 | −0.855 | 0.1337 |
| Our DFT code | r2scan+rvv10 | 500 | Cs9Hg9Cl27 | 30.827 | 3 | −204877.45548 | 3.4632 5.0179 | 0.000 | 0.0087 |
| Our DFT code | r2scan+rvv10 | 500 | Cs9Hg9Cl27 | 30.827 | 11 | −204877.45531 | 3.5119 5.0179 | 0.000 | 0.0088 |
| Our DFT code | r2scan+rvv10 (spin) | 500 | Cs1Hg5Cl11 | 29.889 | 10 | −86735.15036 | 2.7215 5.8524 | −0.860 | 0.0333 |
| Our DFT code | r2scan+rvv10 | 500 | Cs1Hg5Cl11 | 27.688 | 6 | −86735.26727 | 3.5596 6.6087 | −0.013 | 0.0213 |
| Our DFT code | r2scan+rvv10 | 500 | Cs1Hg5Cl11 | 27.688 | 32 | −86735.26866 | 3.5295 6.6086 | −0.015 | 0.0203 |
| Our DFT code | r2scan+rvv10 (spin) | 500 | K4Hg4Cl12 | 27.496 | 8 | −74487.92846 | 3.0591 5.9496 | −0.858 | 0.0520 |
| Our DFT code | r2scan+rvv10 | 500 | K4Hg4Cl12 | 25.926 | 6 | −74488.03066 | 3.6960 6.4854 | 0.056 | 0.0377 |
| Our DFT code | r2scan+rvv10 | 500 | K4Hg4Cl12 | 25.926 | 22 | −74488.03171 | 3.6840 6.4853 | 0.056 | 0.0379 |
| Our DFT code | r2scan+rvv10 (spin) | 500 | Cs2Hg4Cl10 | 31.487 | 10 | −77513.66708 | 2.5057 5.5337 | −0.816 | 0.0603 |
| Our DFT code | r2scan+rvv10 | 500 | Cs2Hg4Cl10 | 29.057 | 6 | −77513.86677 | 3.3108 6.2277 | −0.045 | 0.0309 |
| Our DFT code | r2scan+rvv10 | 500 | Cs2Hg4Cl10 | 29.057 | 8 | −77513.86684 | 3.3363 6.2277 | −0.044 | 0.0302 |
| Our DFT code | r2scan+rvv10 | 500 | Cs2Hg4Cl10 | 29.057 | 28 | −77513.86783 | 3.3700 6.2276 | −0.046 | 0.0301 |

Its other runs
| Program | Run | Functional | Cutoff or basis | Atoms | k-mesh | Charge | Energy (eV) | Levels round the gap (eV) |
| --- | --- | --- | --- | --- | --- | --- | --- | --- |
| VASP | supercell | pbesol | 300 eV | 90 | one point |  | −237.93637 | −0.457 −0.452 1.980 2.299 |
| VASP | supercell | pbesol | 300 eV | 89 | one point | -2 | −234.94221 | −0.523 −0.490 1.912 2.188 |
| VASP | supercell | pbesol | 300 eV | 89 | one point | -2 | −234.66855 | −0.343 −0.292 1.891 2.151 |
| VASP | supercell | pbesol | 300 eV | 89 | one point | -2 | −235.01057 | −0.481 −0.439 1.894 2.186 |
| VASP | supercell | pbesol | 300 eV | 89 | one point |  | −235.88467 | −0.548 −0.486 1.285 1.972 |
| VASP | supercell | pbesol | 300 eV | 89 | one point |  | −235.05904 | −0.508 −0.439 1.712 1.970 |
| VASP | supercell | pbesol | 300 eV | 89 | one point |  | −235.11574 | −0.483 −0.460 1.789 1.956 |
| VASP | supercell | pbesol | 300 eV | 89 | one point | -2 | −235.15641 | −0.475 −0.337 1.901 2.190 |
| VASP | supercell | pbesol | 300 eV | 89 | one point | -1 | −234.55435 | −0.547 −0.522 1.916 2.207; −0.562 −0.520 −0.476 1.921 |
| VASP | supercell | pbesol | 300 eV | 89 | one point | -1 | −234.69443 | −0.431 0.880 1.924 2.240; −0.481 −0.387 1.325 1.927 |
| VASP | supercell | pbesol | 300 eV | 89 | one point | -1 | −234.55661 | −0.550 −0.524 1.915 2.203; −0.564 −0.522 −0.477 1.920 |
| VASP | supercell | r2scan+rvv10 | 330 eV | 90 | one point |  | −1700.21687 | −0.777 −0.767 2.039 2.325 |
| VASP | supercell | r2scan+rvv10 | 330 eV | 89 | one point | -2 | −1648.82634 | −0.818 −0.759 1.956 2.232 |
| VASP | supercell | r2scan+rvv10 | 330 eV | 89 | one point |  | −1649.03528 | −0.852 −0.786 1.042 2.036 |
| VASP | supercell | r2scan+rvv10 | 330 eV | 89 | one point | -1 | −1648.06002 | −0.877 −0.861 1.976 2.235; −0.874 −0.847 −0.790 1.983 |
